# Powder patterns and thermal motion: Rb2Sr2AsN, polymorph S2

DFT here is VASP in r²SCAN+rVV10.

The nominal charges in Rb2Sr2AsN are Rb +1, Sr +2, As -3 and N -3.

Conventional cell of polymorph S2 at 300 K, from DFT's static cell and the learned potential's expansion by zero-point and thermal motion together
| Space group | a (Å) | b | c | α (°) | β | γ |
| --- | --- | --- | --- | --- | --- | --- |
| P2_1/m | 12.805 | 5.228 | 24.720 | 90.0 | 95.6 | 90.0 |

Its highest X-ray peaks from 2θ = 3.1° to 70°, simulated for a wavelength of 1.5406 Å and lines 0.12° wide, each given by the reflection that adds the most at its top, and how far the learned potential's own cell would shift that
| h k l | d (Å) | 2θ (°) | Peak's height (highest = 100) | Shift in 2θ (°) |
| --- | --- | --- | --- | --- |
| 0 0 2 | 12.301 | 7.18 | 50 | −0.01 |
| 3 1 −1 | 3.301 | 26.99 | 71 | −0.02 |
| 3 1 −3 | 3.142 | 28.38 | 44 | −0.04 |
| 2 0 −8 | 2.882 | 31.01 | 41 | −0.13 |
| 1 1 7 | 2.795 | 32.00 | 100 | 0.05 |
| 0 2 0 | 2.614 | 34.28 | 76 | 0.26 |

Mean square displacements in S2 at 300 K, in the learned potential (Å²)
| N | As | Rb | Sr |
| --- | --- | --- | --- |
| 0.0146 | 0.0211 | 0.0337 | 0.0134 |

Limits and warnings
Texture, absorption, anomalous scattering and diffuse scattering are left out.
For Rb in S2 42% of the rms force isn't harmonic at 600 K, so that element's motion is rough from there.
No separate long-range electric term is added to the phonons, so the splitting of longitudinal from transverse optical modes is missing at Γ and rough near it.
